# A search for the full decomposition for S17: YMnCNO3

Its self-consistent runs, the preliminary ones and those for corrections included. Energies and band edges depend on the cutoff and k-points, and different programs and functionals share no zero
| Program | Functional | Cutoff (eV) | Cell | Å³/atom | k-points | Energy (eV) | Pressure (GPa) | Largest force (eV/Å) |
| --- | --- | --- | --- | --- | --- | --- | --- | --- |
| VASP | r2scan+rvv10 (spin) | 500 | N4 | 22.291 | 15 | −36.05273 |  | 0.8849 |
| VASP | r2scan+rvv10 | 600 | N4 | 20.298 | 9 | −36.10098 | 0.019 | 0.0264 |
| VASP | r2scan+rvv10 | 600 | N4 | 20.020 | 9 | −36.10134 | 0.048 | 0.0305 |
| VASP | r2scan+rvv10 | 600 | N4 | 20.020 | 39 | −36.10165 | −0.016 | 0.0299 |
| VASP | r2scan+rvv10 (spin) | 500 | Y2Mn2O6 | 12.485 | 10 | −137.46508 |  | 0.0338 |
| VASP | r2scan+rvv10 (spin) | 600 | Y2Mn2O6 | 12.420 | 14 | −137.48269 | 0.006 | 0.0021 |
| VASP | r2scan+rvv10 (spin) | 500 | Y2Mn2O6 | 12.420 | 20 | −137.47040 |  | 0.0016 |
| VASP | r2scan+rvv10 (spin) | 500 | Y2Mn2O6 | 12.420 | 20 | −137.46937 |  | 0.0035 |
| VASP | r2scan+rvv10 (spin) | 500 | Y4Mn4O12 | 12.420 | 26 | −275.03192 |  | 0.0662 |
| VASP | r2scan+rvv10 (spin) | 600 | Y4Mn4O12 | 12.420 | 24 | −275.06579 | −1.036 | 0.0686 |
| VASP | r2scan+rvv10 (spin) | 500 | Mn16O24 | 10.415 | 4 | −453.12808 |  | 4.1524 |
| VASP | r2scan+rvv10 (spin) | 600 | Mn16O24 | 10.373 | 4 | −480.54114 | −0.032 | 0.0268 |
| VASP | r2scan+rvv10 (spin) | 500 | Mn16O24 | 10.373 | 7 | −478.94513 |  | 0.3859 |
| VASP | r2scan+rvv10 (spin) | 500 | Mn16O24 | 10.373 | 7 | −480.37060 |  | 0.0351 |
| VASP | r2scan+rvv10 (spin) | 500 | Mn16O24 | 10.373 | 14 | −479.34909 |  | 0.3764 |
| VASP | r2scan+rvv10 (spin) | 600 | Mn16O24 | 10.336 | 10 | −479.96024 | 0.020 | 0.0298 |
| VASP | r2scan+rvv10 (spin) | 600 | Mn16O24 | 10.373 | 11 | −480.52869 | −0.057 | 0.0256 |
| VASP | r2scan+rvv10 (spin) | 600 | Mn16O24 | 10.336 | 21 | −479.96026 | 0.036 | 0.0289 |
| VASP | r2scan+rvv10 (spin) | 500 | Y12C6O30 | 12.148 | 4 | −623.73055 |  | 0.2732 |
| VASP | r2scan+rvv10 | 600 | Y12C6O30 | 12.010 | 4 | −623.84258 | 0.033 | 0.0328 |
| VASP | r2scan+rvv10 | 600 | Y12C6O30 | 12.010 | 14 | −623.84400 | 0.036 | 0.0332 |
| VASP | r2scan+rvv10 (spin) | 500 | Y4C2N4O4 | 13.938 | 10 | −193.19170 |  | 0.2455 |
| VASP | r2scan+rvv10 | 600 | Y4C2N4O4 | 13.799 | 5 | −193.21413 | 0.102 | 0.0046 |
| VASP | r2scan+rvv10 | 600 | Y4C2N4O4 | 13.799 | 20 | −193.21730 | 0.094 | 0.0064 |
| VASP | r2scan+rvv10 | 600 | C1O2 | 650.000 | 1 | −25.19198 | −0.000 | 0.0070 |
| VASP | r2scan+rvv10 | 600 | C1O2 | 650.000 | 1 | −25.19197 | −0.000 | 0.0072 |
| VASP | r2scan+rvv10 (spin) | 500 | Mn3N2 | 10.499 | 18 | −68.48983 |  | 0.4485 |
| VASP | r2scan+rvv10 (spin) | 600 | Mn3N2 | 10.127 | 22 | −68.59459 | −0.068 | 0.0204 |
| VASP | r2scan+rvv10 | 500 | Mn3N2 | 10.127 | 60 | −64.51513 |  | 0.4586 |
| VASP | r2scan+rvv10 (spin) | 500 | Mn3N2 | 10.127 | 60 | −68.54687 |  | 0.1275 |
| VASP | r2scan+rvv10 (spin) | 500 | Mn3N2 | 10.127 | 60 | −68.89653 |  | 0.8023 |
| VASP | r2scan+rvv10 (spin) | 500 | Mn3N2 | 10.127 | 60 | −68.88380 |  | 0.4518 |
| VASP | r2scan+rvv10 (spin) | 500 | Mn6N4 | 10.127 | 62 | −137.99697 |  | 0.2839 |
| VASP | r2scan+rvv10 (spin) | 500 | Mn3N2 | 10.127 | 65 | −68.55559 |  | 0.1604 |
| VASP | r2scan+rvv10 (spin) | 500 | Mn6N4 | 10.127 | 86 | −137.02593 |  | 0.8338 |
| VASP | r2scan+rvv10 (spin) | 500 | Mn6N4 | 10.127 | 40 | −138.59658 |  | 0.1718 |
| VASP | r2scan+rvv10 (spin) | 500 | Mn6N4 | 10.127 | 62 | −138.04000 |  | 0.5353 |
| VASP | r2scan+rvv10 (spin) | 500 | Mn6N4 | 10.127 | 40 | −137.06834 |  | 0.5930 |
| VASP | r2scan+rvv10 (spin) | 500 | Mn6N4 | 10.127 | 86 | −137.08887 |  | 0.6437 |
| VASP | r2scan+rvv10 (spin) | 600 | Mn6N4 | 10.509 | 16 | −138.73957 | 0.127 | 0.0258 |
| VASP | r2scan+rvv10 (spin) | 600 | Mn6N4 | 10.509 | 63 | −138.74587 | −0.671 | 0.0292 |
| VASP | r2scan+rvv10 (spin) | 500 | Y1N1 | 14.771 | 16 | −33.11920 |  | 0.0000 |
| VASP | r2scan+rvv10 | 600 | Y1N1 | 14.582 | 16 | −33.12254 | 0.204 | 0.0000 |
| VASP | r2scan+rvv10 | 600 | Y1N1 | 14.582 | 72 | −33.12867 | 0.083 | 0.0000 |
| VASP | r2scan+rvv10 | 600 | Y1N1 | 14.582 | 35 | −33.12814 | 0.101 | 0.0000 |
| VASP | r2scan+rvv10 (spin) | 500 | Y16O24 | 14.932 | 3 | −616.49369 |  | 0.0348 |
| VASP | r2scan+rvv10 | 600 | Y16O24 | 14.838 | 3 | −616.45415 | 0.051 | 0.0034 |
| VASP | r2scan+rvv10 | 600 | Y16O24 | 14.838 | 7 | −616.45542 | 0.046 | 0.0034 |
